# Powder patterns and thermal motion: Li4Fe2SnBr14, polymorph S20

DFT here is VASP in r²SCAN+rVV10.

The nominal charges in Li4Fe2SnBr14 are Li +1, Fe +3, Sn +4 and Br -1.

Conventional cell of polymorph S20 at 300 K, from DFT's static cell and the learned potential's expansion by zero-point and thermal motion together
| Space group | a (Å) | b | c | α (°) | β | γ |
| --- | --- | --- | --- | --- | --- | --- |
| P-1 | 6.586 | 13.892 | 13.887 | 112.3 | 94.6 | 103.6 |

Its highest X-ray peaks from 2θ = 3.1° to 70°, simulated for a wavelength of 1.5406 Å and lines 0.12° wide, each given by the reflection that adds the most at its top, and how far the learned potential's own cell would shift that
| h k l | d (Å) | 2θ (°) | Peak's height (highest = 100) | Shift in 2θ (°) |
| --- | --- | --- | --- | --- |
| 1 −4 0 | 3.145 | 28.35 | 73 | 0.23 |
| 2 −1 1 | 3.110 | 28.68 | 53 | 0.17 |
| 1 3 1 | 2.733 | 32.74 | 90 | 0.31 |
| 1 −4 4 | 2.712 | 33.00 | 100 | 0.15 |
| −2 1 3 | 2.704 | 33.11 | 100 | 0.29 |
| 2 −1 5 | 1.922 | 47.26 | 53 | 0.37 |

Mean square displacements in S20 at 300 K, in the learned potential (Å²)
| Li | Fe | Br | Sn |
| --- | --- | --- | --- |
| 0.0355 | 0.0185 | 0.0195 | 0.0150 |

Limits and warnings
Texture, absorption, anomalous scattering and diffuse scattering are left out.
The neutron pattern is the nuclei's alone, with no magnetic lines.
With the force constants interpolated between the supercell's own wave vectors, S20 has imaginary modes down to 0.20i THz, which are left out of any sum that meets them. At q = (1/27, 2/27, −11/27) in the conventional cell's reciprocal axes, interpolation gives 0.20i THz, and a supercell that holds that wave vector gives 0.33 THz. So that mode is an artefact of the interpolation.
In S20 47% of the rms force at 600 K isn't harmonic, so its values at that temperature and above are rough.
For Li in S20 51% of the rms force isn't harmonic at 300 K, so that element's motion is rough from there.
No separate long-range electric term is added to the phonons, so the splitting of longitudinal from transverse optical modes is missing at Γ and rough near it.
Fluorescence from Fe would raise the background at this wavelength (copper Kα₁).
